# Thermal expansion and heat capacity: Ti6Sn2PbBr36, polymorph S293

The nominal charges in Ti6Sn2PbBr36 are Ti +4, Sn +4, Pb +4 and Br -1.

The phonons here are calculated in the learned interatomic potential that was used for the structure search.

## Polymorph S293

The structure (Cm, 45 atoms) was taken from DFT and relaxed again in the learned potential, since phonons need a structure at rest in the forces that are used. Its volume went from 35.462 to 34.648 Å³ per atom, a change of −2.3%, and the furthest that an atom moved within the cell was 0.069 Å. The conventional cell is then a = 27.068, b = 7.969 and c = 19.597 Å, with α = 90.0°, β = 132.5° and γ = 90.0°.

The force constants come from moving each of the 45 atoms of the primitive cell by ±0.02 Å along three axes, in a supercell of 1260 atoms whose shortest repeat is 36.4 Å. On a mesh of 10×6×6 wave vectors, which avoids Γ, the frequencies reach 12.30 THz and average 3.80 THz. The lowest is 0.07 THz, so none is imaginary.

The harmonic modes give the following.

| T (K) | Heat capacity at a fixed cell (J/(K mol of atoms)) | Vibrational entropy (J/(K mol of atoms)) |
| --- | --- | --- |
| 50 | 14.63 | 13.94 |
| 100 | 18.81 | 25.58 |
| 150 | 21.03 | 33.66 |
| 200 | 22.33 | 39.91 |
| 250 | 23.11 | 44.98 |
| 300 | 23.60 | 49.24 |
| 350 | 23.93 | 52.91 |
| 400 | 24.15 | 56.12 |
| 450 | 24.30 | 58.97 |
| 500 | 24.42 | 61.54 |
| 600 | 24.57 | 66.00 |
| 700 | 24.67 | 69.80 |
| 800 | 24.73 | 73.10 |
| 900 | 24.77 | 76.01 |
| 1000 | 24.80 | 78.62 |

As a test, six supercells were drawn from the harmonic phonons' own distribution of displacements, with zero-point motion. This is the rms force that the harmonic constants miss in them, as a share of the whole, at the first of 100, 300 and 600 K where it passes 40%. The test's supercell is smaller than the phonons', and has harmonic constants of its own. A large share need not shift an element's mean frequency much.

| T (K) | All atoms of S293 | Ti | Br | Sn | Pb |
| --- | --- | --- | --- | --- | --- |
| 300 | 41% | 33% | 46% | 30% | 36% |

Polymorph S293's thermal expansion couldn't be calculated. To first order, warming to 300 K would strain it by 2.1% in the mean and 2.7% along one direction, and that theory is used only up to 1.7% and 3%. On the 10×6×6 mesh that gives the expansion, which can miss softer modes between its points, its lowest interpolated branch reaches 0.07 THz, and so soft a branch can make the strains from warming far too large. In S293 41% of the rms force at 300 K isn't harmonic, so its values at that temperature and above are rough. No separate long-range electric term is added to the phonons, so the splitting of longitudinal from transverse optical modes is missing at Γ and rough near it. Values above room temperature assume that the phase survives.
